# Local structure and the atoms' vibrations: KRb3Ca6Au2F18, polymorph S5

The nominal charges in KRb3Ca6Au2F18 are K +1, Rb +1, Ca +2, Au +1 and F -1.

Local structure and the atoms' vibrations of polymorph S5: near contacts, from the learned potential's harmonic phonons
| Pair | Contacts in the primitive cell | Mean length (Å) | Static variance (Å²) | Thermal σ² at 20 K (Å²) | At 300 K | Range of lengths (Å) | Range of σ² at 300 K |
| --- | --- | --- | --- | --- | --- | --- | --- |
| K–F | 15 | 2.674 | 0.0137 | 0.0068 | 0.0196 | 2.497 to 2.908 | 0.0102 to 0.0351 |
| Ca–F from 2.18 Å | 84 | 2.329 | 0.0070 | 0.0048 | 0.0101 | 2.184 to 2.619 | 0.0052 to 0.0440 |
| Ca–F from 2.86 Å | 2 | 2.871 | 0.0001 | 0.0130 | 0.0691 | 2.860 to 2.882 | 0.0559 to 0.0822 |
| Rb–F | 46 | 2.822 | 0.0194 | 0.0061 | 0.0195 | 2.604 to 3.219 | 0.0088 to 0.0433 |
| Au–F | 8 | 1.992 | 0.0003 | 0.0020 | 0.0024 | 1.971 to 2.021 | 0.0022 to 0.0027 |

The atoms' vibrations in S5, where β is the reduced partition function ratio for a nominal isotope one unit heavier than the element's mean mass
| Element | Kinetic energy at 300 K (meV) | Mean force constant (N/m) | 1000 ln β per mass unit at 300 K | At 600 K |
| --- | --- | --- | --- | --- |
| F | 44.50 | 90 | 11.07 | 2.87 |
| K | 40.68 | 60 | 1.84 | 0.46 |
| Ca | 43.45 | 154 | 4.40 | 1.13 |
| Rb | 39.65 | 60 | 0.39 | 0.10 |
| Au | 40.00 | 205 | 0.24 | 0.06 |

Limits and warnings
The motion is harmonic, so the peaks are symmetric. These values have no error bar of their own.
In S5 47% of the rms force at 600 K isn't harmonic, so its values at that temperature and above are rough.
For K in S5 40% of the rms force isn't harmonic at 300 K, so that element's motion is rough from there.
No separate long-range electric term is added to the phonons, so the splitting of longitudinal from transverse optical modes is missing at Γ and rough near it.

Wall time and hardware
The phonons, the pair distributions and the neutron spectra together, in the learned potential, for S5 (60 atoms in the cell): 128 s on one H100 and 20 CPU cores, both shared with up to five other calculations.
